# Optical properties: TbPrHf2F14, polymorph F2

The nominal charges in TbPrHf2F14 are Tb +3, Pr +3, Hf +4 and F -1.

Optical properties of TbPrHf2F14 in polymorph F2
Orderings: S18 (C2), 36 atoms, standing for 72% of the weight at 300 K; S16 (P-1), 36 atoms, standing for 28% of the weight at 300 K
Each share includes any other orderings that were assigned to it
4f electrons kept in the core: Tb and Pr
Method: independent electrons in r²SCAN+rVV10, shifted by 1.52 eV to HSE06's gap
Left out: excitons, local fields (not in the ±; a field response has them), transitions that need a phonon, spin–orbit coupling in the spectrum, bands over 29 eV up


VASP, static dielectric tensor before the shift in ordering S18 (C2)
     E(ev)        X           Y           Z          XY          YZ          ZX
    0.000000    2.352649    2.326908    2.336668    0.000000    0.000000   -0.016039

VASP, HSE06's levels at the band edges in ordering S18 (C2) (eV)
 k-point     9 :      -0.4000   -0.3333    0.3333
  band No.  band energies     occupation
    141      -2.3838      2.00000
    142      -2.3411      2.00000
    143       7.1197      0.00000
    144       7.2699      0.00000
 k-point     1 :       0.0000    0.0000    0.0000
  band No.  band energies     occupation
    141      -2.4146      2.00000
    142      -2.3776      2.00000
    143       6.8711      0.00000
    144       7.0874      0.00000

Direct transitions in r²SCAN+rVV10 in ordering S18 (C2), with oscillator strengths f along x, y, z
lowest: 7.739 eV at Γ, (F p 99%) → (Hf d 57% and Pr d 26%), f = 0.0000, 0.0006, 0.0000
lowest with f ≥ 0.05: 8.009 eV at Γ, (F p 97%) → (Hf d 57% and Pr d 26%), f = 0.0000, 0.0583, 0.0000

First and highest prominent peaks of the mean ε₂ below 19 eV in ordering S18 (C2)
13.80 eV: 3.41, F p → Hf d 26% and F p → Tb d 23%

Colour of daylight after 10 µm in ordering S18 (C2) (CIELAB)
after the shift: L* 100, a* 0, b* 0
with no shift: L* 100, a* 0, b* 0

Weighted means (± is the change between k-meshes, and at least the last digit)
Gap in r²SCAN+rVV10 (eV): 7.69; by ordering 7.70, 7.68
Gap in HSE06 (eV): 9.21 ± 0.01; by ordering 9.21, 9.22
Least direct gap after the shift (eV): 9.25 ± 0.01; by ordering 9.25, 9.26
Gap in HSE06 with r²SCAN's spin–orbit change (eV): 9.17 ± 0.01; by ordering 9.17, 9.17
Mean electronic permittivity after the shift: 2.21 ± 0.01; by ordering 2.21, 2.20
Most that the missing bands could add to it, by the sum rule: 0.44; by ordering 0.44, 0.44
Mean permittivity with no shift: 2.34; by ordering 2.34, 2.33
Mean index at 589 nm: 1.494 ± 0.001; by ordering 1.495, 1.492
Birefringence at 589 nm without local fields: 0.011 ± 0.001; by ordering 0.011, 0.011
Abbe number: 84 ± 1; by ordering 84, 85
Energy at which absorption first reaches 1 per µm (eV): 9.40 ± 0.01; by ordering 9.39, 9.40
Absorption 0.5 eV above the least direct gap (1/µm): 19.5 ± 0.6; by ordering 19.4, 19.8
Exciton's radius in the hydrogen model (Å): 0.4 (under the model's least radius, 8; binding: no value); by ordering 0.4, 0.5



Wall time and hardware
Rough PBE steps, only to start the orbitals (for the spectrum), in VASP at 600 eV, 36 atoms of S18 (C2), 23 k-points, 177 bands: 94 s on 60 CPU cores (AMD EPYC)
r²SCAN+rVV10, self-consistent (for the spectrum), in VASP at 600 eV, 36 atoms of S18 (C2), 23 k-points, 177 bands: 119 s on 60 CPU cores (AMD EPYC)
r²SCAN+rVV10, dielectric function at the held density (for the spectrum), in VASP at 600 eV, 36 atoms of S18 (C2), 10 k-points, 300 bands: 63 s on 60 CPU cores (AMD EPYC)
r²SCAN+rVV10, dielectric function at the held density (for the spectrum), in VASP at 600 eV, 36 atoms of S18 (C2), 23 k-points, 300 bands: 142 s on 60 CPU cores (AMD EPYC)
r²SCAN+rVV10, dipoles at single k-points at the held density (for the spectrum), in VASP at 600 eV, 36 atoms of S18 (C2), 2 k-points, 240 bands: 32 s on 60 CPU cores (AMD EPYC)
Rough PBE steps, only to start the orbitals (for HSE06's gap; the 3 starts that it took to settle the electrons), in VASP at 500 eV, 36 atoms of S18 (C2), 8 k-points, 177 bands: 99 s on 60 CPU cores (Intel(R) Xeon(R) Processor)
r²SCAN, self-consistent (for HSE06's gap; the 4 passes that it took to settle the electrons), in VASP at 500 eV, 36 atoms of S18 (C2), 8 k-points, 177 bands: 385 s on 60 CPU cores (Intel(R) Xeon(R) Processor)
r²SCAN, continued with the band edges' points (for HSE06's gap), in VASP at 500 eV, 36 atoms of S18 (C2), 9 k-points, 177 bands: 83 s on 60 CPU cores (Intel(R) Xeon(R) Processor)
HSE06, self-consistent from converged r²SCAN orbitals (for HSE06's gap), in VASP at 500 eV, 36 atoms of S18 (C2), 9 k-points, 174 bands: 1913 s on 60 CPU cores (Intel(R) Xeon(R) Processor)
Rough PBE steps, only to start the orbitals (for the error bar of HSE06's gap; the 3 starts that it took to settle the electrons), in VASP at 500 eV, 36 atoms of S18 (C2), 2 k-points, 180 bands: 40 s on 60 CPU cores (Intel(R) Xeon(R) Processor)
r²SCAN, self-consistent (for the error bar of HSE06's gap; the 4 passes that it took to settle the electrons), in VASP at 500 eV, 36 atoms of S18 (C2), 2 k-points, 180 bands: 154 s on 60 CPU cores (Intel(R) Xeon(R) Processor)
r²SCAN, continued with the band edges' points (for the error bar of HSE06's gap), in VASP at 500 eV, 36 atoms of S18 (C2), 3 k-points, 175 bands: 36 s on 60 CPU cores (Intel(R) Xeon(R) Processor)
HSE06, self-consistent from converged r²SCAN orbitals (for the error bar of HSE06's gap), in VASP at 500 eV, 36 atoms of S18 (C2), 3 k-points, 180 bands: 137 s on 60 CPU cores (Intel(R) Xeon(R) Processor)
Rough PBE steps, only to start the orbitals (for the spin–orbit change; the 3 starts that it took to settle the electrons), in VASP at 500 eV, 36 atoms of S18 (C2), 8 k-points, 177 bands: 116 s on 60 CPU cores (AMD EPYC)
r²SCAN, self-consistent (for the spin–orbit change; the 4 passes that it took to settle the electrons), in VASP at 500 eV, 36 atoms of S18 (C2), 8 k-points, 177 bands: 348 s on 60 CPU cores (AMD EPYC)
r²SCAN, continued with the band edges' points (for the spin–orbit change), in VASP at 500 eV, 36 atoms of S18 (C2), 9 k-points, 177 bands: 67 s on 60 CPU cores (AMD EPYC)
Rough PBE steps, only to start the orbitals of spinors (for the spin–orbit change), in VASP at 500 eV, 36 atoms of S18 (C2), 12 k-points, 350 bands: 242 s on 60 CPU cores (AMD EPYC)
r²SCAN with spin–orbit coupling, self-consistent (for the spin–orbit change), in VASP at 500 eV, 36 atoms of S18 (C2), 12 k-points, 350 bands: 407 s on 60 CPU cores (AMD EPYC)
r²SCAN with spin–orbit coupling, continued with the band edges' points (for the spin–orbit change), in VASP at 500 eV, 36 atoms of S18 (C2), 13 k-points, 351 bands: 399 s on 60 CPU cores (AMD EPYC)
Rough PBE steps, only to start the orbitals (for the spectrum), in VASP at 600 eV, 36 atoms of S16 (P-1), 23 k-points, 177 bands: 147 s on 60 CPU cores (AMD EPYC)
r²SCAN+rVV10, self-consistent (for the spectrum), in VASP at 600 eV, 36 atoms of S16 (P-1), 23 k-points, 177 bands: 356 s on 60 CPU cores (AMD EPYC)
r²SCAN+rVV10, dielectric function at the held density (for the spectrum), in VASP at 600 eV, 36 atoms of S16 (P-1), 12 k-points, 300 bands: 113 s on 60 CPU cores (AMD EPYC)
r²SCAN+rVV10, dielectric function at the held density (for the spectrum), in VASP at 600 eV, 36 atoms of S16 (P-1), 23 k-points, 300 bands: 356 s on 60 CPU cores (AMD EPYC)
r²SCAN+rVV10, dipoles at single k-points at the held density (for the spectrum), in VASP at 600 eV, 36 atoms of S16 (P-1), 2 k-points, 240 bands: 59 s on 60 CPU cores (AMD EPYC)
Rough PBE steps, only to start the orbitals (for HSE06's gap), in VASP at 500 eV, 36 atoms of S16 (P-1), 8 k-points, 177 bands: 35 s on 60 CPU cores (Intel(R) Xeon(R) Processor)
r²SCAN, self-consistent (for HSE06's gap), in VASP at 500 eV, 36 atoms of S16 (P-1), 8 k-points, 177 bands: 54 s on 60 CPU cores (Intel(R) Xeon(R) Processor)
r²SCAN, continued with the band edges' points (for HSE06's gap), in VASP at 500 eV, 36 atoms of S16 (P-1), 9 k-points, 177 bands: 61 s on 60 CPU cores (Intel(R) Xeon(R) Processor)
HSE06, self-consistent from converged r²SCAN orbitals (for HSE06's gap), in VASP at 500 eV, 36 atoms of S16 (P-1), 9 k-points, 174 bands: 951 s on 60 CPU cores (Intel(R) Xeon(R) Processor)
Rough PBE steps, only to start the orbitals (for the error bar of HSE06's gap), in VASP at 500 eV, 36 atoms of S16 (P-1), 2 k-points, 180 bands: 17 s on 60 CPU cores (Intel(R) Xeon(R) Processor)
r²SCAN, self-consistent (for the error bar of HSE06's gap), in VASP at 500 eV, 36 atoms of S16 (P-1), 2 k-points, 180 bands: 28 s on 60 CPU cores (Intel(R) Xeon(R) Processor)
r²SCAN, continued with the band edges' points (for the error bar of HSE06's gap), in VASP at 500 eV, 36 atoms of S16 (P-1), 3 k-points, 175 bands: 33 s on 60 CPU cores (Intel(R) Xeon(R) Processor)
HSE06, self-consistent from converged r²SCAN orbitals (for the error bar of HSE06's gap), in VASP at 500 eV, 36 atoms of S16 (P-1), 3 k-points, 180 bands: 97 s on 60 CPU cores (Intel(R) Xeon(R) Processor)
Rough PBE steps, only to start the orbitals (for the spin–orbit change), in VASP at 500 eV, 36 atoms of S16 (P-1), 8 k-points, 177 bands: 30 s on 60 CPU cores (Intel(R) Xeon(R) Processor)
r²SCAN, self-consistent (for the spin–orbit change), in VASP at 500 eV, 36 atoms of S16 (P-1), 8 k-points, 177 bands: 46 s on 60 CPU cores (Intel(R) Xeon(R) Processor)
r²SCAN, continued with the band edges' points (for the spin–orbit change), in VASP at 500 eV, 36 atoms of S16 (P-1), 9 k-points, 177 bands: 57 s on 60 CPU cores (Intel(R) Xeon(R) Processor)
Rough PBE steps, only to start the orbitals of spinors (for the spin–orbit change), in VASP at 500 eV, 36 atoms of S16 (P-1), 8 k-points, 350 bands: 100 s on 60 CPU cores (Intel(R) Xeon(R) Processor)
r²SCAN with spin–orbit coupling, self-consistent (for the spin–orbit change), in VASP at 500 eV, 36 atoms of S16 (P-1), 8 k-points, 350 bands: 193 s on 60 CPU cores (Intel(R) Xeon(R) Processor)
r²SCAN with spin–orbit coupling, continued with the band edges' points (for the spin–orbit change), in VASP at 500 eV, 36 atoms of S16 (P-1), 9 k-points, 350 bands: 182 s on 60 CPU cores (Intel(R) Xeon(R) Processor)

Further known sources of error: the limited number of empty bands.
